# A search for the voltage window for S3: TlPd2Cl5

Its self-consistent runs, the preliminary ones and those for corrections included. Energies and band edges depend on the cutoff and k-points, and different programs and functionals share no zero
| Program | Functional | Cutoff (eV) | Cell | Å³/atom | k-points | Energy (eV) | Pressure (GPa) | Largest force (eV/Å) |
| --- | --- | --- | --- | --- | --- | --- | --- | --- |
| VASP | r2scan+rvv10 (spin) | 500 | Pd2Cl4 | 23.257 | 14 | −69.23004 |  | 0.0046 |
| VASP | r2scan+rvv10 | 600 | Pd2Cl4 | 21.706 | 14 | −69.29580 | −0.017 | 0.0032 |
| VASP | r2scan+rvv10 | 600 | Pd2Cl4 | 21.706 | 64 | −69.29589 | 0.092 | 0.0048 |
| VASP | r2scan+rvv10 | 600 | Pd2Cl4 | 21.706 | 52 | −69.29586 | 0.091 | 0.0048 |
| VASP | r2scan+rvv10 (spin) | 500 | Tl1Pd1Cl3 | 23.754 | 8 | −95.52814 |  | 0.0000 |
| VASP | r2scan+rvv10 | 600 | Tl1Pd1Cl3 | 23.282 | 8 | −95.55498 | 0.111 | 0.0000 |
| VASP | r2scan+rvv10 (spin) | 500 | Tl1Pd1Cl3 | 23.282 | 10 | −95.50391 |  | 0.0000 |
| VASP | r2scan+rvv10 | 500 | Tl1Pd1Cl3 | 23.282 | 10 | −95.50262 |  | 0.0000 |
| VASP | r2scan+rvv10 | 600 | Tl1Pd1Cl3 | 23.282 | 28 | −95.51882 | 0.284 | 0.0000 |
| VASP | r2scan+rvv10 (spin) | 500 | Li1Cl1 | 16.998 | 10 | −14.03082 |  | 0.0000 |
| VASP | r2scan+rvv10 | 600 | Li1Cl1 | 16.451 | 10 | −14.03993 | −0.006 | 0.0000 |
| VASP | r2scan+rvv10 | 600 | Li1Cl1 | 16.451 | 35 | −14.04104 | 0.012 | 0.0000 |
| VASP | r2scan+rvv10 (spin) | 500 | Tl16Pd12Cl40 | 27.310 | 3 | −1389.15850 |  | 0.1793 |
| VASP | r2scan+rvv10 | 600 | Tl16Pd12Cl40 | 25.512 | 2 | −1390.01121 | 0.010 | 0.0052 |
| VASP | r2scan+rvv10 | 600 | Tl16Pd12Cl40 | 25.512 | 6 | −1390.00378 | 0.063 | 0.0075 |
